# Searches of neighbouring compositions: K2TlAgHg2Sb6O18

DFT here is VASP in r²SCAN+rVV10. “The potential” is a learned interatomic potential.

Tl2HgSb4O12, as DFT relaxed it:
R-3; a 5.314, b 5.314, c 35.694, α 90.0, β 90.0, γ 120.0
Tl 6c 0.000 0.000 0.142
Hg 3a 0.000 0.000 0.000
Sb 6c 0.333 0.667 0.068
Sb 6c 0.000 0.000 0.265
O 18f 0.284 0.951 0.234
O 18f 0.000 0.369 0.038
Tl has 3 O at 2.53 Å; Hg has 6 O at 2.39 Å; Sb has 6 O at 1.99–2.00 Å.

The relaxation of Tl2HgSb4O12 on the coarser k-mesh, printed by the script:
step   energy/eV  volume/Å³  force/(eV/Å)  pressure/GPa  cycles
   1  -350.50914     286.72        0.2744         2.989      11
   2  -350.52862    292.477        0.2738         1.876      15
   3  -350.56121    292.016        0.0578          0.45      12
   4  -350.56328    291.063        0.0178        -0.089      13
   5  -350.56349    290.946        0.0048         0.045      17

VASP's OSZICAR for Tl2HgSb4O12, on the final 5×5×2 k-mesh:
       N       E                     dE             d eps       ncg     rms          rms(c)
DAV:   1    -0.350525156109E+03   -0.35053E+03   -0.51680E+00  9320   0.313E+01    0.222E+00
DAV:   2    -0.350555272974E+03   -0.30117E-01   -0.65462E-01 10104   0.117E+01    0.149E+00
DAV:   3    -0.350559091955E+03   -0.38190E-02   -0.13549E-01 10120   0.534E+00    0.822E-01
DAV:   4    -0.350562386924E+03   -0.32950E-02   -0.37416E-02 10120   0.248E+00    0.417E-01
DAV:   5    -0.350562860984E+03   -0.47406E-03   -0.94730E-03 10120   0.137E+00    0.220E-01
DAV:   6    -0.350563023610E+03   -0.16263E-03   -0.26864E-03 10120   0.662E-01    0.686E-02
DAV:   7    -0.350563066451E+03   -0.42841E-04   -0.91785E-04 10112   0.416E-01    0.449E-02
DAV:   8    -0.350563092795E+03   -0.26344E-04   -0.30565E-04  8624   0.180E-01    0.186E-02
DAV:   9    -0.350563099957E+03   -0.71625E-05   -0.90522E-05  6344   0.137E-01    0.110E-02
DAV:  10    -0.350563101677E+03   -0.17197E-05   -0.32805E-05  5656   0.850E-02
   1 F= -.35056310E+03 E0= -.35056310E+03  d E =-.826329E-30

K2HgSb4O12, as DFT relaxed it:
R-3; a 5.340, b 5.340, c 32.747, α 90.0, β 90.0, γ 120.0
K 6c 0.000 0.000 0.153
Hg 3a 0.000 0.000 0.000
Sb 6c 0.333 0.667 0.258
Sb 6c 0.667 0.333 0.073
O 18f 0.367 0.370 0.041
O 18f 0.670 0.938 0.224
K has 6 O at 2.56–2.84 Å; Hg has 6 O at 2.39 Å; Sb has 6 O at 1.99–2.02 Å.

The relaxation of K2HgSb4O12 on the coarser k-mesh, printed by the script:
step   energy/eV  volume/Å³  force/(eV/Å)  pressure/GPa  cycles
   1  -265.60979    265.183        0.3758         3.168      14
   2  -265.66587    269.275        0.0223        -0.286      11
   3  -265.66428      268.4        0.0048         0.325      22
   4  -265.66554    268.814        0.0086         0.235      26
   5  -265.66586    269.868        0.0171        -0.108      15
   6  -265.66606     269.53        0.0054        -0.013      15

VASP's OSZICAR for K2HgSb4O12, on the final 5×5×2 k-mesh:
       N       E                     dE             d eps       ncg     rms          rms(c)
DAV:   1    -0.265941998370E+03   -0.26594E+03   -0.64837E+00  9304   0.462E+01    0.499E+00
DAV:   2    -0.265658270322E+03    0.28373E+00   -0.12453E+00  9376   0.270E+01    0.197E+00
DAV:   3    -0.265661034345E+03   -0.27640E-02   -0.45319E-01  9592   0.103E+01    0.115E+00
DAV:   4    -0.265666686172E+03   -0.56518E-02   -0.91678E-02  9552   0.336E+00    0.129E+00
DAV:   5    -0.265671322144E+03   -0.46360E-02   -0.23668E-02  9496   0.245E+00    0.807E-01
DAV:   6    -0.265666716499E+03    0.46056E-02   -0.12545E-02  9088   0.250E+00    0.271E-01
DAV:   7    -0.265666780760E+03   -0.64261E-04   -0.52632E-03  9544   0.644E-01    0.285E-01
DAV:   8    -0.265666810926E+03   -0.30165E-04   -0.71700E-04  9504   0.278E-01    0.258E-01
DAV:   9    -0.265666817097E+03   -0.61718E-05   -0.11590E-04  6984   0.133E-01    0.196E-01
DAV:  10    -0.265666753186E+03    0.63912E-04   -0.56455E-04  7712   0.273E-01    0.636E-02
DAV:  11    -0.265666756439E+03   -0.32532E-05   -0.79176E-05  7312   0.109E-01    0.581E-02
DAV:  12    -0.265666749687E+03    0.67521E-05   -0.95083E-06  4504   0.828E-02    0.424E-02
DAV:  13    -0.265666749918E+03   -0.23127E-06   -0.42261E-05  6344   0.836E-02
   1 F= -.26566675E+03 E0= -.26566675E+03  d E =-.225541E-17

KAgSb2O6, as DFT relaxed it:
Ima2; a 7.370, b 10.385, c 7.268, α 90.0, β 90.0, γ 90.0
K 4b 0.250 0.234 0.832
Ag 4a 0.000 0.000 0.053
Sb 4a 0.000 0.000 0.547
Sb 4b 0.250 0.750 0.796
O 8c 0.447 0.625 0.847
O 4b 0.250 0.825 0.047
O 8c 0.445 0.623 0.247
O 4b 0.750 0.931 0.549
K has 6 O at 2.59–2.67 Å; Ag has 6 O at 2.53–2.60 Å; Sb has 6 O at 1.98–1.99 Å.

The relaxation of KAgSb2O6 on the coarser k-mesh, printed by the script:
step   energy/eV  volume/Å³  force/(eV/Å)  pressure/GPa  cycles
   1  -254.30907    273.892        0.1813         2.762      15
   2  -254.35457    277.827        0.0105         0.284      15
   3  -254.35552    278.374        0.0063        -0.188      17
   4   -254.3555    278.122        0.0029        -0.018      18

VASP's OSZICAR for KAgSb2O6, on the final 5×4×4 k-mesh:
       N       E                     dE             d eps       ncg     rms          rms(c)
DAV:   1    -0.254404212301E+03   -0.25440E+03   -0.45798E+00 12548   0.326E+01    0.395E+00
DAV:   2    -0.254354460538E+03    0.49752E-01   -0.46013E-01 12788   0.145E+01    0.188E+00
DAV:   3    -0.254354809937E+03   -0.34940E-03   -0.15933E-01 12740   0.763E+00    0.990E-01
DAV:   4    -0.254356158539E+03   -0.13486E-02   -0.29067E-02 12852   0.191E+00    0.108E+00
DAV:   5    -0.254359805980E+03   -0.36474E-02   -0.89140E-03 12836   0.186E+00    0.574E-01
DAV:   6    -0.254355974528E+03    0.38315E-02   -0.12044E-02 12188   0.248E+00    0.472E-01
DAV:   7    -0.254356151064E+03   -0.17654E-03   -0.28385E-03 12844   0.557E-01    0.310E-01
DAV:   8    -0.254356173664E+03   -0.22600E-04   -0.27405E-04 12516   0.155E-01    0.345E-01
DAV:   9    -0.254356183502E+03   -0.98377E-05   -0.33969E-05  7396   0.857E-02    0.368E-01
DAV:  10    -0.254356277495E+03   -0.93993E-04   -0.15107E-04 10900   0.159E-01    0.316E-01
DAV:  11    -0.254356276911E+03    0.58377E-06   -0.73173E-06  5292   0.872E-02
   1 F= -.25435628E+03 E0= -.25435628E+03  d E =-.699816E-15

KTlHgSb4O12, as DFT relaxed it:
P31m; a 5.313, b 5.313, c 12.965, α 90.0, β 90.0, γ 120.0
K 1a 0.000 0.000 0.502
Tl 1a 0.000 0.000 0.097
Hg 1a 0.000 0.000 0.891
Sb 2b 0.667 0.333 0.723
Sb 2b 0.667 0.333 0.279
O 3c 0.375 0.000 0.358
O 3c 0.626 0.000 0.643
O 3c 0.624 0.000 0.188
O 3c 0.617 0.617 0.813
K has 6 O at 2.70–2.73 Å; Tl has 3 O at 2.32 Å; Hg has 3 O at 2.27 Å; Sb has 6 O at 1.96–2.04 Å.

The relaxation of KTlHgSb4O12 on the coarser k-mesh, printed by the script:
step   energy/eV  volume/Å³  force/(eV/Å)  pressure/GPa  cycles
   1  -307.77596    311.175        0.4215         2.929      11
   2  -307.79892    317.429        0.3965         1.423      17
   3  -307.84127    316.674        0.0548           0.2      13
   4  -307.84323    316.968         0.015        -0.034      13

VASP's OSZICAR for KTlHgSb4O12, on the final 5×5×2 k-mesh:
       N       E                     dE             d eps       ncg     rms          rms(c)
DAV:   1    -0.307852650563E+03   -0.30785E+03   -0.45126E+00  4296   0.281E+01    0.325E+00
DAV:   2    -0.307843601346E+03    0.90492E-02   -0.53062E-01  4480   0.123E+01    0.159E+00
DAV:   3    -0.307842141719E+03    0.14596E-02   -0.14603E-01  4480   0.598E+00    0.104E+00
DAV:   4    -0.307843566585E+03   -0.14249E-02   -0.30817E-02  4480   0.203E+00    0.723E-01
DAV:   5    -0.307843507988E+03    0.58597E-04   -0.80877E-03  4480   0.123E+00    0.301E-01
DAV:   6    -0.307843663938E+03   -0.15595E-03   -0.29364E-03  4480   0.727E-01    0.232E-01
DAV:   7    -0.307843719277E+03   -0.55339E-04   -0.91640E-04  4240   0.354E-01    0.744E-02
DAV:   8    -0.307843744511E+03   -0.25234E-04   -0.29240E-04  3560   0.181E-01    0.510E-02
DAV:   9    -0.307843758813E+03   -0.14303E-04   -0.95958E-05  3472   0.111E-01    0.273E-02
DAV:  10    -0.307843764601E+03   -0.57876E-05   -0.23312E-05  2456   0.800E-02    0.131E-02
DAV:  11    -0.307843768597E+03   -0.39966E-05   -0.81676E-06  2080   0.540E-02
   1 F= -.30784377E+03 E0= -.30784377E+03  d E =-.490161E-23

TlSb5O13, as DFT relaxed it:
P21/m; a 5.569, b 16.978, c 5.572, α 90.0, β 107.3, γ 90.0
Tl 2e 0.371 0.250 0.630
Sb 4f 0.115 0.076 0.886
Sb 2d 0.500 0.000 0.500
Sb 4f 0.267 0.862 0.733
O 2e 0.690 0.250 0.309
O 4f 0.052 0.851 0.947
O 4f 0.516 0.112 0.483
O 4f 0.810 0.000 0.810
O 4f 0.432 0.131 0.976
O 4f 0.976 0.869 0.431
O 4f 0.727 0.010 0.275
Tl has 7 O at 2.68–2.87 Å; Sb has 6 O at 1.91–2.18 Å.

The relaxation of TlSb5O13 on the coarser k-mesh, printed by the script:
step   energy/eV  volume/Å³  force/(eV/Å)  pressure/GPa  cycles
   1  -564.95634    508.433        0.1015         -1.47      11
   2  -564.98274    503.096        0.0159         0.063      11

VASP's OSZICAR for TlSb5O13, on the final 5×5×2 k-mesh:
       N       E                     dE             d eps       ncg     rms          rms(c)
DAV:   1    -0.564964460358E+03   -0.56496E+03   -0.76624E+00 20824   0.296E+01    0.357E+00
DAV:   2    -0.564987012994E+03   -0.22553E-01   -0.81164E-01 21952   0.138E+01    0.177E+00
DAV:   3    -0.564993292396E+03   -0.62794E-02   -0.17305E-01 21976   0.591E+00    0.853E-01
DAV:   4    -0.564997434232E+03   -0.41418E-02   -0.34778E-02 21832   0.215E+00    0.688E-01
DAV:   5    -0.564998131479E+03   -0.69725E-03   -0.59690E-03 22048   0.740E-01    0.486E-01
DAV:   6    -0.564997843399E+03    0.28808E-03   -0.25427E-03 21288   0.754E-01    0.673E-02
DAV:   7    -0.564997814685E+03    0.28714E-04   -0.68985E-04 18304   0.361E-01    0.406E-02
DAV:   8    -0.564997848300E+03   -0.33615E-04   -0.24089E-04 19456   0.145E-01    0.188E-02
DAV:   9    -0.564997857081E+03   -0.87814E-05   -0.38236E-05 10904   0.799E-02
   1 F= -.56499786E+03 E0= -.56499786E+03  d E =-.322856E-34

The lowest states of the two searches for K2HgSb4O12, in the potential:
group  atoms  Å³/atom  meV/atom
R-3       19    13.96       0.0
R-3       19    13.96       0.0
P1        38    14.03       4.9
P1        38    14.03       4.9
C2        19    14.10       9.6
C2        19    14.10       9.6
P1        19    14.10       9.6
P1        19    14.10       9.6
C2        38    14.07      10.1
C2        38    14.07      10.1
P-1       19    15.36      11.0
P-1       19    15.36      11.0

The lowest of them:
R-3; a 5.304, b 5.304, c 32.652, α 90.0, β 90.0, γ 120.0
K 6c 0.000 0.000 0.153
Hg 3a 0.000 0.000 0.000
Sb 6c 0.333 0.667 0.258
Sb 6c 0.667 0.333 0.073
O 18f 0.366 0.369 0.041
O 18f 0.670 0.938 0.225
K has 6 O at 2.56–2.84 Å; Hg has 6 O at 2.37 Å; Sb has 6 O at 1.97–2.00 Å.

The lowest states of the two searches for KTlHgSb4O12, in the potential:
group  atoms  Å³/atom  meV/atom
P31m      19    16.38       0.0
P31m      19    16.38       0.0
P31m      19    16.39       0.2
P31m      19    16.39       0.2
P-1       38    14.48       1.7
R3        19    14.58       4.6
P1        38    14.62      11.1
P1        38    14.70      11.5
P1        19    14.77      13.6
P1        19    14.75      13.6
Cm        19    17.22      17.5
R3        19    16.93      19.1

The lowest of them:
P31m; a 5.277, b 5.277, c 12.905, α 90.0, β 90.0, γ 120.0
K 1a 0.000 0.000 0.502
Tl 1a 0.000 0.000 0.096
Hg 1a 0.000 0.000 0.892
Sb 2b 0.667 0.333 0.724
Sb 2b 0.667 0.333 0.277
O 3c 0.375 0.000 0.356
O 3c 0.626 0.000 0.645
O 3c 0.626 0.000 0.187
O 3c 0.619 0.619 0.814
K has 6 O at 2.70–2.74 Å; Tl has 3 O at 2.30 Å; Hg has 3 O at 2.25 Å; Sb has 6 O at 1.95–2.03 Å.

The lowest states of the two searches for KAgHgSb4O12, in the potential:
group  atoms  Å³/atom  meV/atom
P-1       38    14.45       0.0
P-1       38    14.45       0.0
P-1       38    14.45       0.0
P-1       38    14.45       0.0
P-1       38    13.63       0.4
P-1       38    13.63       0.6
P1        19    14.42       1.7
P-1       38    14.47       1.8
P-1       38    14.46       1.8
Cm        19    14.46       1.9
R3        19    13.63       3.1
P1        19    14.38       5.3

The lowest of them:
P-1; a 5.353, b 9.151, c 12.087, α 68.0, β 89.5, γ 90.0
K 1g 0.000 0.500 0.500
K 1f 0.500 0.000 0.500
Ag 2i 0.018 0.716 0.061
Hg 2i 0.486 0.782 0.944
Sb 2i 0.503 0.543 0.755
Sb 2i 0.002 0.294 0.245
Sb 2i 0.002 0.957 0.245
Sb 2i 0.503 0.205 0.755
O 2i 0.379 0.581 0.335
O 2i 0.881 0.822 0.860
O 2i 0.693 0.109 0.661
O 2i 0.604 0.681 0.135
O 2i 0.201 0.876 0.141
O 2i 0.809 0.767 0.333
O 2i 0.305 0.633 0.858
O 2i 0.305 0.013 0.858
O 2i 0.692 0.733 0.661
O 2i 0.201 0.479 0.141
O 2i 0.809 0.398 0.333
O 2i 0.877 0.082 0.335
K has 6 O at 2.70–2.73 Å; Ag has 4 O at 2.25–2.37 Å; Hg has 4 O at 2.21–2.30 Å; Sb has 6 O at 1.95–2.06 Å.

The lowest states of the two searches for Tl2HgSb4O12, in the potential:
group  atoms  Å³/atom  meV/atom
R-3       19    15.09       0.0
R-3       19    15.09       0.0
P1        38    15.16       4.6
P1        38    15.16       4.6
P1        38    15.52       7.4
C2        19    15.23       9.0
C2        19    15.23       9.0
P1        19    15.22       9.1
P1        38    16.55      11.5
Cm        19    15.94      14.6
Cm        19    15.95      14.6
P1        38    16.61      16.0

The lowest of them:
R-3; a 5.275, b 5.275, c 35.692, α 90.0, β 90.0, γ 120.0
Tl 6c 0.000 0.000 0.141
Hg 3a 0.000 0.000 0.000
Sb 6c 0.333 0.667 0.068
Sb 6c 0.000 0.000 0.266
O 18f 0.285 0.952 0.235
O 18f 0.000 0.369 0.038
Tl has 3 O at 2.52 Å; Hg has 6 O at 2.37 Å; Sb has 6 O at 1.98–1.99 Å.

The lowest states of the two searches for K2Hg2Sb4O13, in the potential:
group  atoms  Å³/atom  meV/atom
P1        42    13.28       0.0
P1        42    13.27       0.4
P1        42    13.26       0.4
P1        42    13.42      11.0
Cm        42    13.28      11.1
P1        42    13.40      12.5
P-1       42    13.41      15.2
P1        42    13.30      15.9
Cm        21    13.27      25.7
P1        21    13.22      26.1
P1        42    13.41      27.3
Cm        42    13.43      27.7

The lowest of them:
P1; a 7.335, b 7.341, c 12.606, α 89.9, β 73.6, γ 60.2
K 0.016 0.252 0.747
K 0.563 0.725 0.242
K 0.004 0.496 0.994
K 0.996 0.254 0.256
Hg 0.508 0.256 0.744
Hg 0.986 0.782 0.744
Hg 0.998 0.503 0.500
Hg 0.059 0.760 0.253
Sb 0.500 0.999 0.501
Sb 0.501 0.496 0.502
Sb 0.003 0.998 0.500
Sb 0.999 0.994 0.001
Sb 0.510 0.748 0.751
Sb 0.506 0.496 0.998
Sb 0.496 0.002 0.999
Sb 0.494 0.253 0.251
O 0.178 0.711 0.045
O 0.186 0.705 0.534
O 0.549 0.936 0.840
O 0.188 0.108 0.525
O 0.432 0.286 0.956
O 0.836 0.610 0.678
O 0.441 0.977 0.663
O 0.824 0.891 0.955
O 0.442 0.575 0.666
O 0.823 0.276 0.965
O 0.407 0.294 0.561
O 0.860 0.066 0.664
O 0.571 0.517 0.840
O 0.552 0.032 0.343
O 0.179 0.101 0.034
O 0.561 0.410 0.343
O 0.183 0.888 0.839
O 0.597 0.699 0.456
O 0.158 0.923 0.343
O 0.456 0.473 0.155
O 0.810 0.297 0.486
O 0.434 0.093 0.155
O 0.813 0.893 0.476
O 0.576 0.713 0.027
O 0.169 0.443 0.323
O 0.821 0.070 0.163
K has 6 or 7 O at 2.48–2.78 Å; Hg has 4 or 5 O at 2.13–2.56 Å (uncounted ones from 2.58); Sb has 6 O at 1.91–2.02 Å.

The lowest states of the two searches for KTlHg2Sb4O13, in the potential:
group  atoms  Å³/atom  meV/atom
P1        42    13.22       0.0
P1        42    13.22       0.3
C2/m      42    13.25       1.2
P1        42    13.27       3.4
P1        42    13.19       3.6
P-1       42    13.25       3.7
P1        42    13.26      31.9
Cm        21    13.14      31.9
P1        42    13.27      32.2
P1        42    13.27      32.7
Cm        42    13.21      33.8
P1        42    13.20      35.0

The lowest of them:
P1; a 7.299, b 7.330, c 12.681, α 90.1, β 106.7, γ 119.8
K 0.631 0.810 0.446
K 0.626 0.057 0.191
Tl 0.136 0.057 0.692
Tl 0.542 0.589 0.205
Hg 0.628 0.297 0.945
Hg 0.634 0.555 0.691
Hg 0.634 0.057 0.691
Hg 0.902 0.520 0.145
Sb 0.634 0.806 0.938
Sb 0.133 0.556 0.689
Sb 0.132 0.306 0.938
Sb 0.134 0.806 0.940
Sb 0.631 0.307 0.441
Sb 0.129 0.056 0.189
Sb 0.131 0.804 0.440
Sb 0.131 0.306 0.438
O 0.454 0.714 0.778
O 0.065 0.522 0.968
O 0.451 0.522 0.974
O 0.070 0.723 0.779
O 0.069 0.324 0.778
O 0.454 0.915 0.972
O 0.810 0.396 0.604
O 0.204 0.091 0.900
O 0.810 0.092 0.901
O 0.201 0.390 0.602
O 0.203 0.791 0.603
O 0.812 0.701 0.900
O 0.793 0.886 0.657
O 0.449 0.224 0.280
O 0.069 0.024 0.481
O 0.450 0.024 0.477
O 0.058 0.211 0.280
O 0.064 0.824 0.280
O 0.453 0.411 0.479
O 0.812 0.894 0.097
O 0.200 0.590 0.407
O 0.814 0.591 0.409
O 0.194 0.888 0.099
O 0.196 0.275 0.094
O 0.813 0.203 0.408
O 0.490 0.233 0.750
K has 6 or 7 O at 2.53–2.69 Å; Tl has 2 or 5 O at 2.07–2.82 Å (uncounted ones from 2.53); Hg has 2 to 8 O at 2.20–2.71 Å; Sb has 6 O at 1.94–2.00 Å.

The lowest states of the two searches for KAgHg2Sb4O13, in the potential:
group  atoms  Å³/atom  meV/atom
Pma2      42    13.09       0.0
P1        42    13.11       0.6
Pc        42    13.13       1.6
P1        42    13.11       2.4
Pmm2      42    13.08       6.1
P1        42    13.11       6.8
P1        42    13.10      22.2
P-1       42    13.18      27.6
P1        42    12.99      27.7
P-1       42    13.12      28.9
P1        42    13.09      30.6
P1        42    12.93      31.5

The lowest of them:
Pma2; a 7.277, b 10.320, c 7.322, α 90.0, β 90.0, γ 90.0
K 2c 0.250 0.741 0.266
Ag 2b 0.500 0.500 0.493
Hg 2c 0.250 0.764 0.776
Hg 2a 0.000 0.000 0.000
Sb 2a 0.000 0.000 0.496
Sb 2c 0.250 0.253 0.741
Sb 2c 0.250 0.253 0.246
Sb 2b 0.500 0.500 0.992
O 2c 0.250 0.926 0.512
O 4d 0.059 0.127 0.306
O 4d 0.052 0.130 0.687
O 2c 0.250 0.332 0.494
O 2c 0.250 0.900 0.998
O 2c 0.250 0.191 0.993
O 2c 0.250 0.571 0.979
O 4d 0.545 0.625 0.791
O 4d 0.556 0.620 0.191
K has 7 O at 2.56–2.74 Å; Ag has 6 O at 2.51–2.57 Å; Hg has 2 or 5 O at 2.09–2.56 Å (uncounted ones from 2.58); Sb has 6 O at 1.96–1.99 Å.

The lowest states of the two searches for KAgSb2O6, in the potential:
group  atoms  Å³/atom  meV/atom
Ima2      20    13.70       0.0
Ima2      20    13.69       0.0
Imma      20    13.70       0.0
Imma      20    13.70       0.0
P-1       20    14.37       1.7
P-1       40    14.37       1.7
C2        20    14.28       2.4
C2        20    14.28       2.4
C2        20    14.22       2.6
R32       20    14.22       2.6
P-1       20    14.28       5.7
P-3       20    14.27       7.1

The lowest of them:
Ima2; a 7.339, b 10.326, c 7.229, α 90.0, β 90.0, γ 90.0
K 4b 0.250 0.240 0.819
Ag 4a 0.000 0.000 0.052
Sb 4a 0.000 0.000 0.548
Sb 4b 0.250 0.750 0.798
O 8c 0.446 0.624 0.849
O 4b 0.250 0.824 0.048
O 8c 0.445 0.623 0.248
O 4b 0.750 0.932 0.550
K has 6 O at 2.58–2.64 Å; Ag has 6 O at 2.53–2.58 Å; Sb has 6 O at 1.96–1.97 Å.
